# Thermal expansion and heat capacity: In2Ni3Si3, polymorph S4

The nominal charges in In2Ni3Si3 are In +3, Ni +2 and Si -4.

Thermal expansion and heat capacity of polymorph S4, from harmonic phonons in the learned potential
| At 300 K | Value | Error bar | The bar covers |
| --- | --- | --- | --- |
| Volume expansion, first order (10⁻⁶/K) | 48.2 | ±13.5 | supercell, mesh and strain; the two theories; the overall force ratio to DFT |
| Volume expansion, quasi-harmonic over volume (10⁻⁶/K) | 61.4 | ±13.9 | the two theories; the fit's range; the overall force ratio to DFT |
| Grüneisen parameter, αBV/Cv | 1.76 | ±0.49 | supercell, mesh and strain; the two theories; the overall force ratio to DFT |
| Cp (J/(K mol of atoms)) | 23.33 | ±0.27 | supercell, mesh and strain; the expansion's bar |
| Vibrational entropy (J/(K mol of atoms)) | 31.80 | ±0.01 | supercell, mesh and strain; the overall force ratio to DFT |
| Static bulk modulus (GPa) | 90.1 | ±0.1 | supercell, mesh and strain; the overall force ratio to DFT |
| Bulk modulus, quasi-harmonic over volume (GPa) | 70.6 | ±3.6 | the fit's range; the overall force ratio to DFT |
| Cp (J/(g K)) | 0.381 | ±0.004 | supercell, mesh and strain; the expansion's bar |
| Debye temperature of the hot limit, from the mean square frequency (K) | 428 | not calculated | nothing |

Linear expansion of S4 at 300 K, to first order (10⁻⁶/K)
| Run | Along a | Along b | Along c | Least principal value | Middle | Greatest |
| --- | --- | --- | --- | --- | --- | --- |
| Main | 4.0 | 11.5 | 32.9 | −11.2 | 11.6 | 47.7 |
| Repeated with other settings | 3.7 | 11.4 | 35.3 | −14.4 | 11.5 | 53.1 |

Against temperature
| T (K) | Volume expansion, first order (10⁻⁶/K) | Volume expansion, quasi-harmonic over volume (10⁻⁶/K) | Cp, first order (J/(g K)) | Bulk modulus, quasi-harmonic over volume (GPa) |
| --- | --- | --- | --- | --- |
| 100 | 33.7 | 38.4 | 0.224 | 83.1 |
| 200 | 44.7 | 53.2 | 0.339 | 77.0 |
| 300 | 48.2 | 61.4 | 0.381 | 70.6 |
| 400 | 49.6 | 68.6 | 0.401 | 64.1 |
| 600 | 50.7 | none | 0.421 | none |

Sources of the error bar on the first-order volume expansion of S4, added in quadrature
| Source | Arithmetic | Change (10⁻⁶/K) |
| --- | --- | --- |
| supercell, mesh and strain | 50.10 − 48.16 | 1.94 |
| the two theories | 61.41 − 48.16 | 13.25 |
| the overall force ratio to DFT | 48.16 × (1.00²/0.97 − 1) | 1.49 |

Limits and warnings
No bar covers anharmonicity beyond the quasi-harmonic level or the functional's error. The test against DFT enters only as overall ratios of the forces in a fixed cell, and strains nothing, so the potential's error can be far over these bars, most of all in the bulk modulus.
For these phonons DFT's structure of S4 was relaxed afresh in the learned potential, which changed it by 0.2% in volume and up to 0.53 Å in an atom's place. The phonons are those of the result, which can differ from the search's structure too.
With the force constants interpolated between the supercell's own wave vectors, S4 has imaginary modes down to 0.20i THz, which are left out of any sum that meets them. At q = (1/2, 0, −1/4) in the conventional cell's reciprocal axes, interpolation gives 0.20i THz, and a supercell that holds that wave vector gives 0.19i THz. So the potential has a weak instability there, and values that hang on the lowest modes are unsure.
In S4 40% of the rms force at 600 K isn't harmonic, so its values at that temperature and above are rough.
For In in S4 48% of the rms force isn't harmonic at 300 K, so that element's motion is rough from there.
No separate long-range electric term is added to the phonons, so the splitting of longitudinal from transverse optical modes is missing at Γ and rough near it.
Values above room temperature assume that the phase survives. The electrons' heat capacity is left out.

Wall time and hardware
The relaxation and the phonons at rest, under strain and at each volume, with their tests, in the learned potential, for S4 (64 atoms in the cell): 456 s on one H100 and 20 CPU cores, both shared with up to five other calculations.
